# Carrier masses: Ti2Si3Se9O, polymorph S2

The nominal charges in Ti2Si3Se9O are Ti +4, Si +4, Se -2 and O -2.

Band edges (VASP, r²SCAN without spin–orbit coupling; interpolated by BoltzTraP2)
| State | Share that it stands for at 300 K | k-points | Valence top (eV) | Conduction bottom (eV) | Gap (eV) | Fit's miss at held-out points (meV) |
| --- | --- | --- | --- | --- | --- | --- |
| S2 | 1.00 | 96 | 3.320 | 3.540 | 0.220 | 0.5 |

Effective masses at 300 K and a net doping of 10¹⁷ per cm³, in mₑ (BoltzTraP2; the conductivity mass is the harmonic mean of three perpendicular axes; k and [u v w], a lattice direction within 8°, refer to the cell that was run, which may be oblique and unlike the conventional one, and directions in round brackets are Cartesian in its frame; ± is the largest change with a tenth of the k-points left out)
| State | Carriers | Edge's character in the run that relaxed the cell | Edge at k | Valleys there, with spin | Band's width (eV) | Conductivity mass | Lightest | Heaviest | Density-of-states mass |
| --- | --- | --- | --- | --- | --- | --- | --- | --- | --- |
| S2 | holes | Se p 62%, Ti d 37% | (0, 0, 0) | 2 | 0.75 | 1.63 ± 0.01 | 0.54 along [1 0 0] | over 30 along (0.00, 0.03, 1.00) | 2.8 |
| S2 | electrons | Ti d 79%, Se p 14% | (0, 0, 0) | 2 | 0.22 | 1.02 ± 0.01 | 0.34 along [1 0 0] | over 30 along [0 −1 2] | 2.2 |

The undoped crystal, with the gap for atoms at rest widened by 0.58 eV, as the dielectric-dependent hybrid of r²SCAN widens it
| State | T (K) | Gap (eV) | N_c (per cm³) | N_v (per cm³) | Carriers of each kind (per cm³) |
| --- | --- | --- | --- | --- | --- |
| S2 | 300 | 0.80 | 8.2×10¹⁹ | 1.2×10²⁰ | 1.8×10¹³ |
| S2 | 600 | 0.80 | 1.6×10²⁰ | 2.1×10²⁰ | 7.7×10¹⁶ |
| S2 | 900 | 0.80 | 2.9×10²⁰ | 2.9×10²⁰ | 1.7×10¹⁸ |

No mobility from the Boltzmann equation
For holes and electrons: The least direct gap is under 0.5 eV in the r²SCAN+rVV10 run that relaxed the cell, so the lightest mass is probably too small.

Wall time and hardware
VASP, r²SCAN, the density and the bands at 96 k-points, with their fit; 45 atoms; 7246 s on 16 CPUs (Intel Xeon)
BoltzTraP2, four fits of the bands with their transport sums; 45 atoms; 11 s on 4 CPUs (Intel Xeon @ 2.80GHz)
BoltzTraP2, one fit with the sums for the Hall factor; 45 atoms; 3 s on 16 CPUs (AMD EPYC)
